# A pull to the peak of the stress for F1-1: Sr3Y13Al4

Its self-consistent runs, the preliminary ones and those for corrections included. Energies and band edges depend on the cutoff and k-points, and different programs and functionals share no zero
| Program | Functional | Cutoff (eV) | Cell | Å³/atom | k-points | Energy (eV) | Pressure (GPa) | Largest force (eV/Å) |
| --- | --- | --- | --- | --- | --- | --- | --- | --- |
| Our DFT code | r2scan+rvv10 | 500 | Sr3Y13Al4 | 31.695 | 22 | −62981.10176 | −0.004 | 0.0091 |
| Our DFT code | r2scan+rvv10 | 500 | Sr3Y13Al4 | 31.695 | 48 | −62981.10869 | −0.009 | 0.0207 |
| Our DFT code | r2scan+rvv10 | 500 | Sr3Y13Al4 | 31.833 | 43 | −62981.10307 | −0.178 | 0.0019 |
| Our DFT code | r2scan+rvv10 | 500 | Sr3Y13Al4 | 32.152 | 43 | −62981.08633 | −0.564 | 0.0003 |
| Our DFT code | r2scan+rvv10 | 500 | Sr3Y13Al4 | 32.152 | 43 | −62981.08995 | −0.475 | 0.0006 |
| Our DFT code | r2scan+rvv10 | 500 | Sr3Y13Al4 | 31.831 | 43 | −62981.09228 | −0.175 | 0.0007 |
| Our DFT code | r2scan+rvv10 | 500 | Sr3Y13Al4 | 31.796 | 43 | −62981.10327 | −0.142 | 0.0006 |
| Our DFT code | r2scan+rvv10 | 500 | Sr3Y13Al4 | 32.079 | 43 | −62980.97371 | −0.557 | 0.0012 |
| Our DFT code | r2scan+rvv10 | 500 | Sr3Y13Al4 | 32.113 | 43 | −62980.97443 | −0.583 | 0.0012 |
| Our DFT code | r2scan+rvv10 | 500 | Sr3Y13Al4 | 32.489 | 43 | −62980.61975 | −1.044 | 0.0011 |
| Our DFT code | r2scan+rvv10 | 500 | Sr3Y13Al4 | 32.352 | 43 | −62980.62142 | −0.909 | 0.0001 |
| Our DFT code | r2scan+rvv10 | 500 | Sr3Y13Al4 | 32.531 | 43 | −62980.21142 | −1.154 | 0.0010 |
| Our DFT code | r2scan+rvv10 | 500 | Sr3Y13Al4 | 32.296 | 43 | −62980.21604 | −0.924 | 0.0019 |
| Our DFT code | r2scan+rvv10 | 500 | Sr3Y13Al4 | 32.270 | 43 | −62980.21608 | −0.895 | 0.0001 |
| Our DFT code | r2scan+rvv10 | 500 | Sr3Y13Al4 | 32.122 | 43 | −62979.83688 | −0.936 | 0.0018 |
| Our DFT code | r2scan+rvv10 | 500 | Sr3Y13Al4 | 32.092 | 43 | −62979.83732 | −0.911 | 0.0010 |
| Our DFT code | r2scan+rvv10 | 500 | Sr3Y13Al4 | 31.848 | 43 | −62979.47128 | −0.947 | 0.0008 |
| Our DFT code | r2scan+rvv10 | 500 | Sr3Y13Al4 | 31.766 | 43 | −62979.47197 | −0.885 | 0.0007 |
| Our DFT code | r2scan+rvv10 | 500 | Sr3Y13Al4 | 31.741 | 43 | −62979.47201 | −0.865 | 0.0015 |
| Our DFT code | r2scan+rvv10 | 500 | Sr3Y13Al4 | 31.926 | 43 | −62979.65243 | −0.895 | 0.0013 |
